# Thermodynamic integration for S1: Tb2H5Cl

Its self-consistent runs, the preliminary ones and those for corrections included. Energies and band edges depend on the cutoff and k-points, and different programs and functionals share no zero
| Program | Functional | Cutoff (eV) | Cell | Å³/atom | k-points | Energy (eV) | Pressure (GPa) | Largest force (eV/Å) |
| --- | --- | --- | --- | --- | --- | --- | --- | --- |
| VASP | r2scan+rvv10 (4f in the core) | 600 | Tb12H30Cl6 | 12.036 | 21 | −561.13701 | −0.111 | 0.0286 |
| VASP | r2scan+rvv10 (4f in the core) | 600 | Tb12H30Cl6 | 13.728 | 10 | −537.41951 | −0.950 | 3.3061 |
| VASP | r2scan+rvv10 (4f in the core) | 600 | Tb24H60Cl12 | 13.958 | 4 | −1078.12927 | −2.849 | 3.9277 |
| VASP | r2scan+rvv10 (4f in the core) | 600 | Tb12H30Cl6 | 16.095 | 10 | −523.63143 | −3.332 | 3.2363 |
| VASP | r2scan+rvv10 (4f in the core) | 600 | Tb24H60Cl12 | 12.307 | 4 | −1115.14841 | 0.386 | 2.2014 |
| VASP | r2scan+rvv10 (4f in the core) | 600 | Tb12H30Cl6 | 19.719 | 10 | −514.90213 | −3.040 | 4.8623 |
| VASP | r2scan+rvv10 (4f in the core) | 600 | Tb24H60Cl12 | 15.961 | 4 | −1049.60098 | −0.758 | 5.8725 |
| VASP | r2scan+rvv10 (4f in the core) | 600 | Tb12H30Cl6 | 13.589 | 10 | −546.51224 | −3.465 | 4.0063 |
| VASP | r2scan+rvv10 (4f in the core) | 600 | Tb24H60Cl12 | 12.954 | 4 | −1101.49055 | −1.058 | 4.9658 |
| VASP | r2scan+rvv10 (4f in the core) | 600 | Tb12H30Cl6 | 16.028 | 10 | −528.60178 | −1.868 | 3.7464 |
| VASP | r2scan+rvv10 (4f in the core) | 600 | Tb24H60Cl12 | 13.190 | 4 | −1105.14189 | −2.055 | 3.0168 |
| VASP | r2scan+rvv10 (4f in the core) | 600 | Tb12H30Cl6 | 12.907 | 10 | −557.09200 | −0.219 | 2.7117 |
| VASP | r2scan+rvv10 (4f in the core) | 600 | Tb24H60Cl12 | 12.815 | 4 | −1110.98118 | −0.439 | 2.8966 |
| VASP | r2scan+rvv10 (4f in the core) | 600 | Tb12H30Cl6 | 19.795 | 10 | −512.03965 | −4.098 | 6.3926 |
